# A search for the easiest hydrolysis for S514: SrCuHg3Au2I12

Its self-consistent runs, the preliminary ones and those for corrections included. Energies and band edges depend on the cutoff and k-points, and different programs and functionals share no zero
| Program | Functional | Cutoff (eV) | Cell | Å³/atom | k-points | Energy (eV) | Pressure (GPa) | Largest force (eV/Å) |
| --- | --- | --- | --- | --- | --- | --- | --- | --- |
| VASP | r2scan+rvv10 (spin) | 500 | Au8I24 | 41.579 | 4 | −980.56794 |  | 0.1310 |
| VASP | r2scan+rvv10 | 600 | Au8I24 | 37.259 | 4 | −981.29786 | 0.022 | 0.0123 |
| VASP | r2scan+rvv10 | 600 | Au8I24 | 37.324 | 5 | −981.30516 | 0.012 | 0.0045 |
| VASP | r2scan+rvv10 | 600 | Au8I24 | 37.324 | 16 | −981.28578 | −0.012 | 0.0216 |
| VASP | r2scan+rvv10 | 600 | Au8I24 | 37.324 | 11 | −981.28675 | 0.067 | 0.0208 |
| VASP | r2scan+rvv10 (spin) | 500 | Au4I4 | 33.309 | 6 | −295.33720 |  | 0.1507 |
| VASP | r2scan+rvv10 | 600 | Au4I4 | 32.507 | 6 | −295.34032 | 0.026 | 0.0066 |
| VASP | r2scan+rvv10 | 600 | Au4I4 | 32.507 | 18 | −295.38504 | −0.119 | 0.0172 |
| VASP | r2scan+rvv10 (spin) | 500 | Cu3I4 | 29.843 | 4 | −130.52429 |  | 0.0013 |
| VASP | r2scan+rvv10 | 600 | Cu3I4 | 29.058 | 8 | −130.57113 | −0.020 | 0.0065 |
| VASP | r2scan+rvv10 (spin) | 500 | Cu3I4 | 29.058 | 10 | −130.52434 |  | 0.0029 |
| VASP | r2scan+rvv10 | 500 | Cu3I4 | 29.058 | 10 | −130.52428 |  | 0.0025 |
| VASP | r2scan+rvv10 (spin) | 500 | Cu3I4 | 29.058 | 18 | −130.52384 |  | 0.0033 |
| VASP | r2scan+rvv10 (spin) | 500 | Cu6I8 | 29.058 | 13 | −261.07778 |  | 0.0092 |
| VASP | r2scan+rvv10 | 500 | Cu3I4 | 29.058 | 14 | −130.53471 |  | 0.0089 |
| VASP | r2scan+rvv10 | 600 | Cu3I4 | 29.058 | 19 | −130.52754 | 0.071 | 0.0033 |
| VASP | r2scan+rvv10 (spin) | 500 | Hg2I4 | 42.155 | 9 | −196.68224 |  | 0.0675 |
| VASP | r2scan+rvv10 | 600 | Hg2I4 | 40.215 | 7 | −196.70059 | 0.029 | 0.0089 |
| VASP | r2scan+rvv10 | 600 | Hg2I4 | 40.231 | 7 | −196.70063 | 0.001 | 0.0014 |
| VASP | r2scan+rvv10 | 600 | Hg2I4 | 40.231 | 26 | −196.73687 | −0.087 | 0.0207 |
| VASP | r2scan+rvv10 (spin) | 500 | Sr4I8 | 43.413 | 6 | −296.23889 |  | 0.0494 |
| VASP | r2scan+rvv10 | 600 | Sr4I8 | 42.576 | 5 | −296.23438 | −0.005 | 0.0043 |
| VASP | r2scan+rvv10 | 600 | Sr4I8 | 42.576 | 15 | −296.26948 | −0.051 | 0.0083 |
| VASP | r2scan+rvv10 | 600 | O1H2 | 650.000 | 1 | −15.06425 | −0.002 | 0.0013 |
| VASP | r2scan+rvv10 | 600 | O1H2 | 650.000 | 1 | −15.06427 | −0.002 | 0.0012 |
| VASP | r2scan+rvv10 | 600 | H1I1 | 975.000 | 1 | −27.42245 | 0.003 | 0.0047 |
| VASP | r2scan+rvv10 | 600 | H1I1 | 975.000 | 1 | −27.42405 | −0.000 | 0.0124 |
| VASP | r2scan+rvv10 (spin) | 500 | Sr4H4I4O4 | 22.039 | 8 | −245.26479 |  | 0.1446 |
| VASP | r2scan+rvv10 | 600 | Sr4H4I4O4 | 21.806 | 6 | −245.27956 | −0.018 | 0.0096 |
| VASP | r2scan+rvv10 | 600 | Sr4H4I4O4 | 21.806 | 18 | −245.30149 | −0.083 | 0.0127 |
| VASP | r2scan+rvv10 (spin) | 500 | I8Au2Cu2 | 35.239 | 9 | −315.86611 |  | 0.0655 |
| VASP | r2scan+rvv10 | 600 | I8Au2Cu2 | 33.011 | 12 | −315.95319 | −0.040 | 0.0048 |
| VASP | r2scan+rvv10 | 600 | I8Au2Cu2 | 32.942 | 9 | −315.98840 | 0.002 | 0.0037 |
| VASP | r2scan+rvv10 | 600 | I8Au2Cu2 | 32.942 | 29 | −315.98105 | −0.071 | 0.0109 |
| VASP | r2scan+rvv10 (spin) | 500 | I8Au2Cu2 | 32.942 | 14 | −315.96521 |  | 0.0084 |
| VASP | r2scan+rvv10 | 500 | I8Au2Cu2 | 32.942 | 14 | −315.96520 |  | 0.0078 |
| VASP | r2scan+rvv10 (spin) | 500 | I8Au2Cu2 | 32.942 | 14 | −315.96521 |  | 0.0079 |
| VASP | r2scan+rvv10 (spin) | 500 | I16Au4Cu4 | 32.942 | 14 | −631.93056 |  | 0.0100 |
| VASP | r2scan+rvv10 | 500 | I8Au2Cu2 | 32.942 | 17 | −315.96548 |  | 0.0123 |
| VASP | r2scan+rvv10 | 600 | I8Au2Cu2 | 32.942 | 36 | −315.98119 | −0.028 | 0.0113 |
| VASP | r2scan+rvv10 (spin) | 500 | Cu2Hg1I4 | 33.114 | 6 | −168.84846 |  | 0.0066 |
| VASP | r2scan+rvv10 | 600 | Cu2Hg1I4 | 32.148 | 6 | −168.87417 | 0.019 | 0.0017 |
| VASP | r2scan+rvv10 | 600 | Cu2Hg1I4 | 32.148 | 21 | −168.88227 | 0.003 | 0.0063 |
| VASP | r2scan+rvv10 | 600 | Cu2Hg1I4 | 32.148 | 18 | −168.88302 | 0.007 | 0.0069 |
| VASP | r2scan+rvv10 (spin) | 500 | Cu1I2 | 33.893 | 21 | −59.61699 |  | 0.0734 |
| VASP | r2scan+rvv10 (spin) | 600 | Cu1I2 | 31.165 | 31 | −59.65870 | −0.013 | 0.0026 |
| VASP | r2scan+rvv10 (spin) | 600 | Cu1I2 | 31.044 | 31 | −59.65868 | 0.033 | 0.0037 |
| VASP | r2scan+rvv10 (spin) | 500 | Cu1I2 | 31.165 | 46 | −59.66244 |  | 0.0100 |
| VASP | r2scan+rvv10 | 500 | Cu1I2 | 31.165 | 46 | −59.66244 |  | 0.0104 |
| VASP | r2scan+rvv10 (spin) | 500 | Cu2I4 | 31.165 | 37 | −119.32678 |  | 0.0097 |
| VASP | r2scan+rvv10 (spin) | 500 | Cu2I4 | 31.165 | 28 | −119.32327 |  | 0.0094 |
| VASP | r2scan+rvv10 | 600 | Cu1I2 | 31.165 | 314 | −59.65848 | −0.044 | 0.0084 |
